# A pull to the peak of the stress for Pd: Os5Pd3

Its self-consistent runs, the preliminary ones and those for corrections included. Energies and band edges depend on the cutoff and k-points, and different programs and functionals share no zero
| Program | Functional | Cutoff (eV) | Cell | Å³/atom | k-points | Energy (eV) | Pressure (GPa) | Largest force (eV/Å) |
| --- | --- | --- | --- | --- | --- | --- | --- | --- |
| Our DFT code | r2scan+rvv10 | 500 | Pd1 | 14.704 | 195 | −6984.08805 | −0.005 | 0.0000 |
| Our DFT code | r2scan+rvv10 | 500 | Pd1 | 14.710 | 413 | −6984.08617 | −0.000 | 0.0000 |
| Our DFT code | r2scan+rvv10 | 500 | Pd1 | 14.774 | 2496 | −6984.08416 | −0.784 | 0.0000 |
| Our DFT code | r2scan+rvv10 | 500 | Pd1 | 14.985 | 2496 | −6984.08175 | −3.419 | 0.0000 |
| Our DFT code | r2scan+rvv10 | 500 | Pd1 | 14.759 | 2496 | −6984.08418 | −0.582 | 0.0000 |
| Our DFT code | r2scan+rvv10 | 500 | Pd1 | 14.895 | 2496 | −6984.07272 | −1.795 | 0.0000 |
| Our DFT code | r2scan+rvv10 | 500 | Pd1 | 14.938 | 2496 | −6984.07275 | −2.347 | 0.0000 |
| Our DFT code | r2scan+rvv10 | 500 | Pd1 | 15.156 | 2496 | −6984.03706 | −3.363 | 0.0000 |
| Our DFT code | r2scan+rvv10 | 500 | Pd1 | 15.241 | 2496 | −6984.03731 | −4.432 | 0.0000 |
| Our DFT code | r2scan+rvv10 | 500 | Pd1 | 15.526 | 2496 | −6983.98267 | −5.195 | 0.0000 |
| Our DFT code | r2scan+rvv10 | 500 | Pd1 | 15.596 | 2496 | −6983.98284 | −6.027 | 0.0000 |
| Our DFT code | r2scan+rvv10 | 500 | Pd1 | 15.938 | 2496 | −6983.91428 | −6.539 | 0.0000 |
| Our DFT code | r2scan+rvv10 | 500 | Pd1 | 15.995 | 2496 | −6983.91439 | −7.169 | 0.0000 |
| Our DFT code | r2scan+rvv10 | 500 | Pd1 | 16.383 | 2496 | −6983.83675 | −7.467 | 0.0000 |
| Our DFT code | r2scan+rvv10 | 500 | Pd1 | 16.422 | 2496 | −6983.83680 | −7.879 | 0.0000 |
| Our DFT code | r2scan+rvv10 | 500 | Pd1 | 16.842 | 2496 | −6983.75412 | −7.956 | 0.0000 |
| Our DFT code | r2scan+rvv10 | 500 | Pd1 | 16.872 | 2496 | −6983.75415 | −8.259 | 0.0000 |
| Our DFT code | r2scan+rvv10 | 500 | Pd1 | 17.317 | 2496 | −6983.66942 | −8.161 | 0.0000 |
| Our DFT code | r2scan+rvv10 | 500 | Pd1 | 17.340 | 2496 | −6983.66943 | −8.379 | 0.0000 |
| Our DFT code | r2scan+rvv10 | 500 | Pd1 | 17.803 | 2496 | −6983.58482 | −8.147 | 0.0000 |
| Our DFT code | r2scan+rvv10 | 500 | Pd1 | 17.821 | 2496 | −6983.58482 | −8.305 | 0.0000 |
| Our DFT code | r2scan+rvv10 | 500 | Pd1 | 18.299 | 2496 | −6983.50200 | −7.968 | 0.0000 |
